# A search for the easiest hydrolysis for F2-1: Ge2Bi3Sb3F32

Its self-consistent runs, the preliminary ones and those for corrections included. Energies and band edges depend on the cutoff and k-points, and different programs and functionals share no zero
| Program | Functional | Cutoff (eV) | Cell | Å³/atom | k-points | Energy (eV) | Pressure (GPa) | Largest force (eV/Å) |
| --- | --- | --- | --- | --- | --- | --- | --- | --- |
| VASP | r2scan+rvv10 (spin) | 500 | Sb4F20 | 16.117 | 7 | −214.91532 |  | 0.2556 |
| VASP | r2scan+rvv10 | 600 | Sb4F20 | 13.867 | 6 | −215.24905 | −0.118 | 0.0320 |
| VASP | r2scan+rvv10 | 600 | Sb4F20 | 13.797 | 6 | −215.25058 | 0.140 | 0.0032 |
| VASP | r2scan+rvv10 | 600 | Sb4F20 | 13.797 | 24 | −215.25056 | 0.412 | 0.0062 |
| VASP | r2scan+rvv10 (spin) | 500 | Bi2Ge2F14 | 14.236 | 8 | −229.93893 |  | 0.1703 |
| VASP | r2scan+rvv10 | 600 | Bi2Ge2F14 | 13.704 | 6 | −229.97059 | 0.041 | 0.0163 |
| VASP | r2scan+rvv10 | 600 | Bi2Ge2F14 | 13.704 | 28 | −229.97036 | 0.002 | 0.0164 |
| VASP | r2scan+rvv10 (spin) | 500 | Sb2Bi2F16 | 14.417 | 14 | −262.16200 |  | 0.1628 |
| VASP | r2scan+rvv10 | 600 | Sb2Bi2F16 | 14.295 | 7 | −262.17020 | 0.096 | 0.0370 |
| VASP | r2scan+rvv10 | 600 | Sb2Bi2F16 | 14.295 | 38 | −262.17056 | 0.316 | 0.0311 |
| VASP | r2scan+rvv10 (spin) | 500 | Sb1F5 | 14.772 | 11 | −53.83589 |  | 0.1006 |
| VASP | r2scan+rvv10 | 600 | Sb1F5 | 13.246 | 9 | −53.86921 | −0.037 | 0.0068 |
| VASP | r2scan+rvv10 | 600 | Sb1F5 | 13.246 | 42 | −53.87094 | 0.016 | 0.0086 |
| VASP | r2scan+rvv10 | 600 | O1H2 | 650.000 | 1 | −15.06425 | −0.002 | 0.0013 |
| VASP | r2scan+rvv10 | 600 | O1H2 | 650.000 | 1 | −15.06427 | −0.002 | 0.0012 |
| VASP | r2scan+rvv10 | 600 | F1H1 | 975.000 | 1 | −9.02222 | 0.001 | 0.0004 |
| VASP | r2scan+rvv10 (spin) | 500 | Ge2O4 | 9.317 | 24 | −61.27382 |  | 0.2154 |
| VASP | r2scan+rvv10 | 600 | Ge2O4 | 9.285 | 16 | −61.29690 | −0.192 | 0.0018 |
| VASP | r2scan+rvv10 | 600 | Ge2O4 | 9.285 | 72 | −61.30058 | 0.066 | 0.0069 |
| VASP | r2scan+rvv10 (spin) | 500 | Sb1H7F12 | 10.900 | 10 | −120.78759 |  | 1.0289 |
| VASP | r2scan+rvv10 | 600 | Sb1H7F12 | 9.831 | 7 | −121.08914 | −0.052 | 0.0162 |
| VASP | r2scan+rvv10 | 600 | Sb1H7F12 | 9.831 | 33 | −121.09040 | −0.056 | 0.0173 |
| VASP | r2scan+rvv10 (spin) | 500 | Sb4O4F12 | 13.129 | 8 | −201.15423 |  | 0.1611 |
| VASP | r2scan+rvv10 | 600 | Sb4O4F12 | 12.879 | 8 | −201.13041 | 0.095 | 0.0278 |
| VASP | r2scan+rvv10 | 600 | Sb4O4F12 | 12.879 | 24 | −201.13131 | 0.139 | 0.0277 |
